# A search for the first reaction for S1: Tl2GaRhF6

Its self-consistent runs, the preliminary ones and those for corrections included. Energies and band edges depend on the cutoff and k-points, and different programs and functionals share no zero
| Program | Functional | Cutoff (eV) | Cell | Å³/atom | k-points | Energy (eV) | Pressure (GPa) | Largest force (eV/Å) |
| --- | --- | --- | --- | --- | --- | --- | --- | --- |
| VASP | r2scan+rvv10 (spin) | 500 | Ga2Tl2F8 | 14.431 | 13 | −181.47778 |  | 0.1075 |
| VASP | r2scan+rvv10 | 600 | Ga2Tl2F8 | 14.122 | 9 | −181.47131 | 0.074 | 0.0128 |
| VASP | r2scan+rvv10 | 600 | Ga2Tl2F8 | 14.122 | 36 | −181.47145 | 0.056 | 0.0125 |
| VASP | r2scan+rvv10 (spin) | 500 | Tl3F6Rh1 | 18.293 | 10 | −217.01146 |  | 0.0482 |
| VASP | r2scan+rvv10 | 600 | Tl3F6Rh1 | 17.683 | 10 | −217.02921 | 0.094 | 0.0094 |
| VASP | r2scan+rvv10 | 600 | Tl3F6Rh1 | 17.683 | 39 | −217.02848 | 0.121 | 0.0089 |
| VASP | r2scan+rvv10 (spin) | 500 | Rh8O12 | 10.194 | 10 | −271.74350 |  | 0.0921 |
| VASP | r2scan+rvv10 | 600 | Rh8O12 | 10.068 | 8 | −271.79259 | 0.022 | 0.0027 |
| VASP | r2scan+rvv10 | 600 | Rh8O12 | 10.068 | 26 | −271.79504 | 0.006 | 0.0072 |
| VASP | r2scan+rvv10 (spin) | 500 | Rh16O24 | 10.411 | 6 | −543.33021 |  | 0.1113 |
| VASP | r2scan+rvv10 | 600 | Rh16O24 | 10.284 | 6 | −543.41634 | 0.041 | 0.0048 |
| VASP | r2scan+rvv10 | 600 | Rh16O24 | 10.284 | 22 | −543.41586 | −0.016 | 0.0058 |
| VASP | r2scan+rvv10 | 600 | Rh16O24 | 10.284 | 18 | −543.41573 | −0.013 | 0.0059 |
| VASP | r2scan+rvv10 (spin) | 500 | Ga2Tl6F12 | 17.694 | 6 | −418.75085 |  | 0.0577 |
| VASP | r2scan+rvv10 | 600 | Ga2Tl6F12 | 17.182 | 6 | −418.83006 | −0.026 | 0.0208 |
| VASP | r2scan+rvv10 | 600 | Ga2Tl6F12 | 17.182 | 21 | −418.82850 | −0.080 | 0.0215 |
| VASP | r2scan+rvv10 (spin) | 500 | F8Rh2Tl2 | 14.946 | 13 | −196.51089 |  | 0.0442 |
| VASP | r2scan+rvv10 | 600 | F8Rh2Tl2 | 14.425 | 9 | −196.52974 | 0.007 | 0.0199 |
| VASP | r2scan+rvv10 | 600 | F8Rh2Tl2 | 14.425 | 36 | −196.52984 | −0.001 | 0.0202 |
